# More states and competing phases in DFT: MnSn4HN3

DFT here is VASP in r²SCAN+rVV10.

S116, as DFT relaxed it:
Pm; a 5.575, b 3.275, c 8.965, α 90.0, β 94.8, γ 90.0
Mn 1a 0.248 0.000 0.948
Sn 1b 0.778 0.500 0.137
Sn 1a 0.730 0.000 0.792
Sn 1b 0.276 0.500 0.574
Sn 1b 0.764 0.500 0.454
H 1b 0.238 0.500 0.161
N 1a 0.341 0.000 0.726
N 1b 0.129 0.500 0.063
N 1a 0.619 0.000 0.022
Mn has 4 N at 2.07–2.12 Å; Sn has 0 to 3 N at 2.09–2.20 Å; H–N contacts of 1.03 Å.

The relaxation of S116 on the coarser k-mesh, printed by the script:
step   energy/eV  volume/Å³  force/(eV/Å)  pressure/GPa  cycles
   1  -143.99894    162.555        0.5985         0.426      22
   2  -143.98792    165.825        0.5852        -0.569      22
   3  -144.04341    162.345        0.1241         0.131      14
   4  -144.04768    162.809        0.0555         0.012      11
   5   -144.0486    162.838        0.0121        -0.018      12
   6   -144.0586    162.838        0.1927         0.081      22
   7  -144.04857    166.113        0.2011        -0.933      20
   8  -144.07094    162.975        0.1119         0.064      15
   9  -144.07474    163.112        0.0106         0.009      12

VASP's OSZICAR for S116, on the final 10×6×4 k-mesh:
       N       E                     dE             d eps       ncg     rms          rms(c)
DAV:   1     0.153190337330E+04    0.15319E+04   -0.28550E+04 30896   0.107E+04
DAV:   2     0.464833012357E+03   -0.10671E+04   -0.98569E+03 33530   0.236E+03
DAV:   3    -0.182835480451E+02   -0.48312E+03   -0.46288E+03 36954   0.746E+02
DAV:   4    -0.146827310191E+03   -0.12854E+03   -0.12501E+03 37704   0.514E+02
DAV:   5    -0.171973740018E+03   -0.25146E+02   -0.24646E+02 38488   0.274E+02
DAV:   6    -0.175467436265E+03   -0.34937E+01   -0.34356E+01 38408   0.127E+02    0.397E+01
DAV:   7    -0.146533340817E+03    0.28934E+02   -0.10758E+02 36216   0.175E+02    0.207E+01
DAV:   8    -0.143591330573E+03    0.29420E+01   -0.35105E+01 38664   0.123E+02    0.132E+01
DAV:   9    -0.143803730592E+03   -0.21240E+00   -0.28828E+00 38958   0.255E+01    0.106E+01
DAV:  10    -0.144022666829E+03   -0.21894E+00   -0.14305E+00 38976   0.250E+01    0.607E+00
DAV:  11    -0.144068488536E+03   -0.45822E-01   -0.34778E-01 38968   0.152E+01    0.328E+00
DAV:  12    -0.144085685177E+03   -0.17197E-01   -0.10481E-01 37808   0.771E+00    0.978E-01
DAV:  13    -0.144077315611E+03    0.83696E-02   -0.30272E-02 36448   0.649E+00    0.596E-01
DAV:  14    -0.144078932900E+03   -0.16173E-02   -0.12458E-02 38968   0.188E+00    0.365E-01
DAV:  15    -0.144078739004E+03    0.19390E-03   -0.27562E-03 38888   0.148E+00    0.223E-01
DAV:  16    -0.144078750511E+03   -0.11507E-04   -0.11139E-03 38200   0.110E+00    0.133E-01
DAV:  17    -0.144078865818E+03   -0.11531E-03   -0.46992E-04 37792   0.472E-01    0.599E-02
DAV:  18    -0.144078881497E+03   -0.15679E-04   -0.19790E-04 37560   0.436E-01    0.363E-02
DAV:  19    -0.144078887256E+03   -0.57584E-05   -0.36680E-05 28728   0.226E-01    0.115E-02
DAV:  20    -0.144078887699E+03   -0.44347E-06   -0.10325E-05 18488   0.129E-01
   1 F= -.14407889E+03 E0= -.14407475E+03  d E =-.828149E-02  mag=     4.7849

S2, as DFT relaxed it:
P1; a 4.872, b 14.022, c 14.031, α 92.9, β 99.6, γ 99.7
Mn 0.391 0.961 0.299
Mn 0.992 0.470 0.968
Mn 0.984 0.304 0.134
Mn 0.998 0.636 0.803
Mn 0.980 0.964 0.470
Mn 0.993 0.802 0.637
Sn 0.986 0.133 0.301
Sn 0.552 0.654 0.988
Sn 0.836 0.944 0.130
Sn 0.315 0.780 0.116
Sn 0.549 0.986 0.656
Sn 0.368 0.292 0.958
Sn 0.824 0.287 0.787
Sn 0.328 0.117 0.782
Sn 0.553 0.819 0.820
Sn 0.363 0.121 0.120
Sn 0.825 0.122 0.953
Sn 0.359 0.946 0.956
Sn 0.537 0.152 0.490
Sn 0.374 0.459 0.792
Sn 0.822 0.454 0.619
Sn 0.319 0.284 0.617
Sn 0.547 0.486 0.151
Sn 0.365 0.792 0.460
Sn 0.828 0.798 0.289
Sn 0.358 0.621 0.281
Sn 0.548 0.326 0.323
Sn 0.377 0.625 0.626
Sn 0.830 0.623 0.455
Sn 0.315 0.452 0.454
H 0.959 0.767 0.934
H 0.949 0.100 0.599
H 0.959 0.934 0.770
H 0.958 0.265 0.435
H 0.957 0.600 0.101
H 0.953 0.435 0.267
N 0.643 0.047 0.215
N 0.801 0.720 0.888
N 0.233 0.054 0.390
N 0.651 0.382 0.883
N 0.789 0.053 0.554
N 0.240 0.390 0.056
N 0.645 0.216 0.049
N 0.802 0.888 0.723
N 0.244 0.223 0.225
N 0.657 0.550 0.717
N 0.795 0.221 0.388
N 0.245 0.557 0.890
N 0.633 0.882 0.383
N 0.799 0.554 0.054
N 0.241 0.890 0.560
N 0.652 0.717 0.550
N 0.794 0.388 0.222
N 0.243 0.723 0.724
Mn has 3 or 4 N at 2.03–2.14 Å; Sn has 0 to 4 N at 2.05–2.26 Å; H–N contacts of 1.03 Å.

The relaxation of S2 on the coarser k-mesh, printed by the script:
step   energy/eV  volume/Å³  force/(eV/Å)  pressure/GPa  cycles
   1  -864.36846    918.613         0.432         0.745      25
   2  -864.36465    937.099        0.4311        -0.559      18
   3  -864.50456    928.851        0.1633        -0.075      15
   4  -864.50077    928.141        0.3039        -0.051      15
   5  -864.53192    928.118        0.0444        -0.004      12
   6  -864.53256    928.666        0.0313        -0.135      16

VASP's OSZICAR for S2, on the final 7×3×3 k-mesh:
       N       E                     dE             d eps       ncg     rms          rms(c)
DAV:   1     0.164245086302E+05    0.16425E+05   -0.82718E+04 50752   0.114E+04
DAV:   2     0.782913985209E+04   -0.85954E+04   -0.71417E+04 53128   0.228E+03
DAV:   3     0.238639663511E+04   -0.54427E+04   -0.50283E+04 60496   0.946E+02
DAV:   4     0.436347450708E+02   -0.23428E+04   -0.22267E+04 78672   0.942E+02
DAV:   5    -0.711896139865E+03   -0.75553E+03   -0.67224E+03 81648   0.620E+02
DAV:   6    -0.954583750169E+03   -0.24269E+03   -0.22000E+03 83768   0.352E+02    0.807E+01
DAV:   7    -0.842246696877E+03    0.11234E+03   -0.58348E+02 75056   0.268E+02    0.348E+01
DAV:   8    -0.864510212985E+03   -0.22264E+02   -0.29987E+02 83968   0.131E+02    0.291E+01
DAV:   9    -0.860838731718E+03    0.36715E+01   -0.88626E+01 78984   0.109E+02    0.193E+01
DAV:  10    -0.864809720327E+03   -0.39710E+01   -0.52758E+01 83952   0.660E+01    0.163E+01
DAV:  11    -0.865864163001E+03   -0.10544E+01   -0.95352E+00 82384   0.285E+01    0.179E+01
DAV:  12    -0.866485662642E+03   -0.62150E+00   -0.28920E+00 83272   0.176E+01    0.146E+01
DAV:  13    -0.864867080281E+03    0.16186E+01   -0.28220E+00 82480   0.210E+01    0.102E+01
DAV:  14    -0.864836239915E+03    0.30840E-01   -0.12257E+00 79104   0.958E+00    0.837E+00
DAV:  15    -0.864764480923E+03    0.71759E-01   -0.33311E-01 83744   0.428E+00    0.697E+00
DAV:  16    -0.864649200274E+03    0.11528E+00   -0.14233E-01 74920   0.480E+00    0.540E+00
DAV:  17    -0.864580274823E+03    0.68925E-01   -0.16474E-01 80584   0.367E+00    0.396E+00
DAV:  18    -0.864554653092E+03    0.25622E-01   -0.51342E-02 78872   0.245E+00    0.293E+00
DAV:  19    -0.864528532705E+03    0.26120E-01   -0.57682E-02 80280   0.170E+00    0.209E+00
DAV:  20    -0.864516799620E+03    0.11733E-01   -0.24403E-02 76592   0.192E+00    0.113E+00
DAV:  21    -0.864509614715E+03    0.71849E-02   -0.39654E-02 78320   0.148E+00    0.506E-01
DAV:  22    -0.864509452164E+03    0.16255E-03   -0.12699E-02 79536   0.104E+00    0.171E-01
DAV:  23    -0.864509746415E+03   -0.29425E-03   -0.34869E-03 76840   0.439E-01    0.121E-01
DAV:  24    -0.864509901686E+03   -0.15527E-03   -0.43235E-04 53520   0.299E-01    0.153E-01
DAV:  25    -0.864509705209E+03    0.19648E-03   -0.71932E-04 64912   0.498E-01    0.578E-02
DAV:  26    -0.864509675262E+03    0.29947E-04   -0.27907E-04 58664   0.220E-01    0.409E-02
DAV:  27    -0.864509694190E+03   -0.18927E-04   -0.42006E-05 36720   0.117E-01    0.193E-02
DAV:  28    -0.864509702687E+03   -0.84974E-05   -0.21522E-05 34168   0.535E-02
   1 F= -.86450970E+03 E0= -.86448083E+03  d E =-.577442E-01  mag=    28.0910

Mn3N2, as DFT relaxed it:
I4/mmm; a 2.911, b 2.911, c 12.034, α 90.0, β 90.0, γ 90.0
Mn 4e 0.000 0.000 0.663
Mn 2a 0.000 0.000 0.000
N 4e 0.000 0.000 0.839
Mn has 2 or 5 N at 1.94–2.11 Å.

The relaxation of Mn3N2 on the coarser k-mesh, printed by the script:
step  energy/eV  volume/Å³  force/(eV/Å)  pressure/GPa  cycles
   1  -68.55242     52.493        0.4345        -2.155      20
   2  -68.59399     51.429        0.2168         0.432      14
   3  -68.60063     51.377        0.1036          0.15      12
   4  -68.60177     51.356        0.0173         0.408      13
   5  -68.60225     51.363        0.0118          0.44      12
   6  -68.59508     51.363        0.0436        -0.648      20
   7  -68.59676     51.152        0.0458        -0.186      13
   8  -68.59721     51.006        0.0252          0.01      14
   9  -68.59723     50.991        0.0133         0.059      14

VASP's OSZICAR for Mn3N2, on the final 12×12×6 k-mesh:
       N       E                     dE             d eps       ncg     rms          rms(c)
DAV:   1     0.104974082754E+04    0.10497E+04   -0.32502E+04 34316   0.289E+03
DAV:   2     0.121387870313E+02   -0.10376E+04   -0.98422E+03 33560   0.112E+03
DAV:   3    -0.909098613426E+02   -0.10305E+03   -0.91681E+02 43100   0.452E+02
DAV:   4    -0.979871335598E+02   -0.70773E+01   -0.63214E+01 44672   0.116E+02
DAV:   5    -0.983626307252E+02   -0.37550E+00   -0.36369E+00 44136   0.193E+01
DAV:   6    -0.983833116086E+02   -0.20681E-01   -0.20477E-01 43944   0.518E+00    0.344E+01
DAV:   7    -0.685160064950E+02    0.29867E+02   -0.28065E+01 34200   0.156E+02    0.971E+00
DAV:   8    -0.684002364758E+02    0.11577E+00   -0.84211E+00 42976   0.535E+01    0.484E+00
DAV:   9    -0.685539519187E+02   -0.15372E+00   -0.31213E-01 42456   0.123E+01    0.366E+00
DAV:  10    -0.685761111192E+02   -0.22159E-01   -0.22829E-01 37008   0.110E+01    0.148E+00
DAV:  11    -0.685804105599E+02   -0.42994E-02   -0.72506E-02 43488   0.727E+00    0.805E-01
DAV:  12    -0.685986922453E+02   -0.18282E-01   -0.12873E-02 38984   0.368E+00    0.325E-01
DAV:  13    -0.686011979775E+02   -0.25057E-02   -0.26565E-03 42886   0.976E-01    0.185E-01
DAV:  14    -0.686022927459E+02   -0.10948E-02   -0.11453E-03 39416   0.823E-01    0.675E-02
DAV:  15    -0.686024518323E+02   -0.15909E-03   -0.19642E-04 42056   0.219E-01    0.455E-02
DAV:  16    -0.686025879389E+02   -0.13611E-03   -0.66543E-05 40400   0.199E-01    0.162E-02
DAV:  17    -0.686026016033E+02   -0.13664E-04   -0.64741E-06 27864   0.564E-02    0.798E-03
DAV:  18    -0.686026041683E+02   -0.25651E-05   -0.49190E-06 25416   0.503E-02    0.458E-03
DAV:  19    -0.686026080592E+02   -0.38909E-05   -0.13283E-06 18848   0.385E-02    0.211E-03
DAV:  20    -0.686026076875E+02    0.37174E-06   -0.57119E-07 16992   0.222E-02
   1 F= -.68602608E+02 E0= -.68597228E+02  d E =-.107587E-01  mag=    10.2347

N, as DFT relaxed it:
P42/mnm; a 3.963, b 3.963, c 5.140, α 90.0, β 90.0, γ 90.0
N 4f 0.902 0.902 0.000
N–N contacts of 1.10 Å.

The relaxation of N on the coarser k-mesh, printed by the script:
step  energy/eV  volume/Å³  force/(eV/Å)  pressure/GPa  cycles
   1  -36.09055     89.163        0.7985          0.74       8
   2   -36.0929     87.388        0.8177         0.817       9
   3  -36.09998     82.655        0.3877         0.419       8
   4  -36.10111     82.069        0.0048        -0.115       8
   5  -36.10132     81.142        0.0217        -0.126       8
   6  -36.10168     80.093        0.0029        -0.033       7
   7  -36.10164     80.718        0.0047        -0.097       9

VASP's OSZICAR for N, on the final 8×8×7 k-mesh:
       N       E                     dE             d eps       ncg     rms          rms(c)
DAV:   1    -0.361053631747E+02   -0.36105E+02   -0.62533E-01  2880   0.129E+01    0.654E-01
DAV:   2    -0.361016075622E+02    0.37556E-02   -0.13183E-02  3856   0.107E+00    0.344E-01
DAV:   3    -0.361016013396E+02    0.62225E-05   -0.34395E-03  4232   0.624E-01    0.723E-02
DAV:   4    -0.361016442937E+02   -0.42954E-04   -0.12937E-04  4576   0.113E-01    0.242E-02
DAV:   5    -0.361016557578E+02   -0.11464E-04   -0.96922E-06  3792   0.270E-02    0.373E-03
DAV:   6    -0.361016569799E+02   -0.12221E-05   -0.75123E-07  3240   0.107E-02    0.120E-03
DAV:   7    -0.361016577016E+02   -0.72174E-06   -0.36364E-07  3216   0.700E-03
   1 F= -.36101658E+02 E0= -.36101658E+02  d E =-.258991E-11

Further known sources of error: the choice of spin order or orbital filling; the mesh of k-points or wave vectors.
